# Band alignment by G₀W₀ for RbSb3Br16: Rb3Sb5Br28

Its self-consistent runs, the preliminary ones and those for corrections included. Energies and band edges depend on the cutoff and k-points, and different programs and functionals share no zero. A gap that is reported also takes in k-points off these meshes
| Program | Functional | Cutoff (eV) | Cell | Å³/atom | k-points | Energy (eV) | Band edges on its mesh (eV) | Pressure (GPa) | Largest force (eV/Å) |
| --- | --- | --- | --- | --- | --- | --- | --- | --- | --- |
| Our DFT code | r2scan+rvv10 | 500 | Rb1Sb3Br16 | 34.453 | 10 | −67443.83677 | 1.8446 3.0387 | −0.065 | 0.0163 |
| Our DFT code | r2scan+rvv10 | 500 | Rb1Sb3Br16 | 34.453 | 31 | −67443.83733 | 1.8579 3.0389 | −0.065 | 0.0164 |
| Our DFT code | r2scan+rvv10 | 500 | Rb1Sb3Br16 | 34.453 | 10 | −67443.83677 | 1.8446 3.0387 |  |  |
| Our DFT code | r2scan+rvv10 | 500 | Br32Rb2Sb6 | 57.787 | 5 | −134886.66055 | −1.7073 −0.4810 | −0.082 | 0.5144 |
| Our DFT code | r2scan+rvv10 | 500 | Rb1Sb3Br16 | 34.453 | 14 | −67443.83687 | 1.8446 3.0387 | −0.065 | 0.0164 |
| Our DFT code | r2scan+rvv10 | 500 | Br16Rb1Sb3 | 81.121 | 4 | −67442.88573 | −3.2394 −1.9688 | −0.014 | 0.1175 |
| Our DFT code | r2scan+rvv10 | 500 | Br16Rb1Sb3 | 81.121 | 5 | −67442.88663 | −3.2513 −1.9677 | −0.014 | 0.1156 |
| Our DFT code | r2scan+rvv10 | 500 | Br32Sb6Rb2 | 73.385 | 4 | −134886.21950 | −2.9159 −1.7259 | −0.027 | 0.0078 |
| Our DFT code | r2scan+rvv10 | 500 | Br32Sb6Rb2 | 73.385 | 4 | −134886.21370 | −2.9157 −1.7253 | −0.027 | 0.0076 |
| Our DFT code | r2scan+rvv10 | 500 | Rb1Sb3Br16 | 34.453 | 14 | −67443.83709 | 1.8519 3.0388 | −0.065 | 0.0163 |
| Our DFT code | r2scan+rvv10 | 500 | Br48Rb3Sb9 | 66.227 | 4 | −202329.56684 | −2.4003 −1.2112 | −0.058 | 0.4798 |
| Our DFT code | r2scan+rvv10 | 500 | Rb1Sb3Br16 | 34.453 | 14 | −67443.83720 | 1.8531 3.0388 | −0.065 | 0.0164 |
| Our DFT code | r2scan+rvv10 | 500 | Br32Rb2Sb6 | 82.115 | 4 | −134885.81962 | −3.2898 −2.0876 | −0.029 | 0.0838 |
| Our DFT code | r2scan+rvv10 | 500 | Br32Rb2Sb6 | 82.115 | 4 | −134885.82045 | −3.2898 −2.0871 | −0.029 | 0.0843 |
| Our DFT code | r2scan+rvv10 | 500 | Br48Rb3Sb9 | 73.523 | 4 | −202329.10323 | −2.9090 −1.7106 | −0.075 | 0.6002 |
| Our DFT code | r2scan+rvv10 | 500 | Br32Rb2Sb6 | 93.058 | 4 | −134885.36320 | −3.7738 −2.5900 | −0.027 | 0.2812 |
| Our DFT code | r2scan+rvv10 | 500 | Br32Rb2Sb6 | 93.058 | 4 | −134885.36407 | −3.7875 −2.5896 | −0.027 | 0.2819 |
| Our DFT code | r2scan+rvv10 | 500 | Br32Rb2Sb6 | 57.787 | 4 | −134886.70953 | −1.7084 −0.4913 | −0.027 | 0.1050 |
| Our DFT code | r2scan+rvv10 | 500 | Br32Rb2Sb6 | 57.787 | 5 | −134886.71189 | −1.7093 −0.4903 | −0.027 | 0.1030 |
| VASP | r2scan+rvv10 | 600 | Rb1Sb3Br16 | 34.453 | 10 | −313.09981 |  | 0.014 | 0.0153 |

Further known sources of error: a numerical error that none of the above covers.
